# A pull to the peak of the stress for F1-1: CsAl3HgH12

Its self-consistent runs, the preliminary ones and those for corrections included. Energies and band edges depend on the cutoff and k-points, and different programs and functionals share no zero. A gap that is reported also takes in k-points off these meshes
| Program | Functional | Cutoff (eV) | Cell | Å³/atom | k-points | Energy (eV) | Band edges on its mesh (eV) | Pressure (GPa) | Largest force (eV/Å) |
| --- | --- | --- | --- | --- | --- | --- | --- | --- | --- |
| Our DFT code | r2scan+rvv10 | 500 | Cs2Hg2Al6H24 | 12.367 | 14 | −42642.22652 | 2.7399 5.6606 | 0.005 | 0.0084 |
| Our DFT code | r2scan+rvv10 | 500 | Cs2Hg2Al6H24 | 12.367 | 50 | −42642.22717 | 2.7400 5.6519 | 0.003 | 0.0085 |
| Our DFT code | r2scan+rvv10 | 500 | Cs2Hg2Al6H24 | 12.421 | 23 | −42642.21736 | 2.6726 5.6180 | −0.181 | 0.0003 |
| Our DFT code | r2scan+rvv10 | 500 | Cs2Hg2Al6H24 | 12.546 | 23 | −42642.21426 | 2.5886 5.5531 | −0.398 | 0.0009 |
| Our DFT code | r2scan+rvv10 | 500 | Cs2Hg2Al6H24 | 12.546 | 23 | −42642.21448 | 2.5955 5.5418 | −0.368 | 0.0013 |
| Our DFT code | r2scan+rvv10 | 500 | Cs2Hg2Al6H24 | 12.421 | 23 | −42642.21444 | 2.6842 5.6139 | −0.201 | 0.0009 |
| Our DFT code | r2scan+rvv10 | 500 | Cs2Hg2Al6H24 | 12.421 | 23 | −42642.21562 | 2.6728 5.6170 | −0.178 | 0.0004 |
| Our DFT code | r2scan+rvv10 | 500 | Cs2Hg2Al6H24 | 12.421 | 23 | −42642.21401 | 2.6739 5.6189 | −0.183 | 0.0012 |
| Our DFT code | r2scan+rvv10 | 500 | Cs2Hg2Al6H24 | 12.456 | 23 | −42642.21778 | 2.6511 5.5981 | −0.243 | 0.0008 |
| Our DFT code | r2scan+rvv10 | 500 | Cs2Hg2Al6H24 | 12.718 | 23 | −42642.08130 | 2.3959 5.4105 | −0.925 | 0.0004 |
| Our DFT code | r2scan+rvv10 | 500 | Cs2Hg2Al6H24 | 12.709 | 23 | −42642.08135 | 2.4008 5.4158 | −0.912 | 0.0012 |
| Our DFT code | r2scan+rvv10 | 500 | Cs2Hg2Al6H24 | 13.037 | 23 | −42641.67527 | 2.1245 5.2233 | −1.646 | 0.0005 |
| Our DFT code | r2scan+rvv10 | 500 | Cs2Hg2Al6H24 | 13.072 | 23 | −42641.67564 | 2.1013 5.2048 | −1.690 | 0.0003 |
| Our DFT code | r2scan+rvv10 | 500 | Cs2Hg2Al6H24 | 13.425 | 23 | −42641.05502 | 1.8469 5.0188 | −2.320 | 0.0106 |
| Our DFT code | r2scan+rvv10 | 500 | Cs2Hg2Al6H24 | 13.770 | 23 | −42640.39932 | 1.7528 4.8455 | −1.360 | 0.0023 |
| Our DFT code | r2scan+rvv10 | 500 | Cs2Hg2Al6H24 | 13.817 | 23 | −42640.42205 | 1.7477 4.8241 | −1.309 | 0.0014 |
| Our DFT code | r2scan+rvv10 | 500 | Cs2Hg2Al6H24 | 13.826 | 23 | −42640.42908 | 1.7521 4.8220 | −1.224 | 0.0018 |
| Our DFT code | r2scan+rvv10 | 500 | Cs2Hg2Al6H24 | 13.827 | 23 | −42640.42950 | 1.7544 4.8220 | −1.214 | 0.0072 |
| Our DFT code | r2scan+rvv10 | 500 | Cs2Hg2Al6H24 | 13.249 | 23 | −42641.38948 | 1.9694 5.1079 | −2.024 | 0.0056 |
| Our DFT code | r2scan+rvv10 | 500 | Cs2Hg2Al6H24 | 13.598 | 23 | −42640.67782 | 1.7343 4.9479 | −2.572 | 0.0034 |
| Our DFT code | r2scan+rvv10 | 500 | Cs2Hg2Al6H24 | 13.512 | 23 | −42640.87149 | 1.7889 4.9816 | −2.451 | 0.0046 |
| Our DFT code | r2scan+rvv10 | 500 | Cs2Hg2Al6H24 | 13.684 | 23 | −42640.47453 | 1.6891 4.9085 | −2.690 | 0.0037 |
